# The removal of an element for S79: NaFeCuO2

Its self-consistent runs, the preliminary ones and those for corrections included. Energies and band edges depend on the program, functional, cutoff and k-points
| Program | Functional | Cutoff (eV) | Cell | Å³/atom | k-points | Energy (eV) | Pressure (GPa) | Largest force (eV/Å) |
| --- | --- | --- | --- | --- | --- | --- | --- | --- |
| VASP | r2scan+rvv10 (spin) | 500 | Na4Fe4O8 | 14.412 | 9 | −145.57462 |  | 0.3481 |
| VASP | r2scan+rvv10 (spin) | 600 | Na4Fe4O8 | 11.958 | 9 | −146.37177 | 0.049 | 0.0181 |
| VASP | r2scan+rvv10 (spin) | 600 | Na4Fe4O8 | 12.011 | 21 | −146.37366 | −0.016 | 0.0038 |
| VASP | r2scan+rvv10 (spin) | 600 | Na4Fe4O8 | 12.011 | 30 | −146.37344 | 0.052 | 0.0037 |
| VASP | r2scan+rvv10 (spin) | 500 | Na4Fe4O8 | 14.992 | 9 | −141.81188 |  | 1.7656 |
| VASP | r2scan+rvv10 (spin) | 600 | Na4Fe4O8 | 12.071 | 14 | −146.36957 | −0.011 | 0.0273 |
| VASP | r2scan+rvv10 (spin) | 600 | Na4Fe4O8 | 11.981 | 12 | −146.37266 | 0.007 | 0.0207 |
| VASP | r2scan+rvv10 (spin) | 600 | Na4Fe4O8 | 11.981 | 38 | −146.37233 | 0.045 | 0.0205 |
| VASP | r2scan+rvv10 | 500 | Na4Fe4O8 | 12.011 | 18 | −137.75701 |  | 0.8836 |
| VASP | r2scan+rvv10 (spin) | 500 | Na4Fe4O8 | 12.011 | 18 | −146.06931 |  | 0.0277 |
| VASP | r2scan+rvv10 (spin) | 500 | Na4Fe4O8 | 12.011 | 18 | −146.07369 |  | 0.0413 |
| VASP | r2scan+rvv10 (spin) | 500 | Na4Fe4O8 | 12.011 | 18 | −146.06752 |  | 0.0353 |
| VASP | r2scan+rvv10 (spin) | 500 | Na4Fe4O8 | 12.011 | 18 | −146.07600 |  | 0.0340 |
| VASP | r2scan+rvv10 (spin) | 500 | Na8Fe8O16 | 12.011 | 14 | −292.57751 |  | 0.1102 |
| VASP | r2scan+rvv10 (spin) | 500 | Na4Fe4O8 | 12.011 | 20 | −146.06865 |  | 0.0287 |
| VASP | r2scan+rvv10 (spin) | 500 | Na8Fe8O16 | 12.011 | 16 | −292.15159 |  | 0.0413 |
| VASP | r2scan+rvv10 (spin) | 500 | Na4Fe4O8 | 12.011 | 20 | −146.07059 |  | 0.0268 |
| VASP | r2scan+rvv10 (spin) | 500 | Na8Fe8O16 | 12.011 | 14 | −292.60181 |  | 0.1197 |
| VASP | r2scan+rvv10 (spin) | 500 | Na4Fe4O8 | 12.011 | 21 | −146.07046 |  | 0.0274 |
| VASP | r2scan+rvv10 (spin) | 500 | Na4Fe4O8 | 12.011 | 18 | −146.07162 |  | 0.0375 |
| VASP | r2scan+rvv10 (spin) | 500 | Na8Fe8O16 | 12.011 | 14 | −292.61234 |  | 0.0830 |
| VASP | r2scan+rvv10 (spin) | 500 | Na8Fe8O16 | 12.011 | 16 | −292.14152 |  | 0.0347 |
| VASP | r2scan+rvv10 (spin) | 500 | Na4Fe4O8 | 13.707 | 22 | −144.84766 |  | 1.4524 |
| VASP | r2scan+rvv10 (spin) | 500 | Na4Fe4O8 | 13.707 | 22 | −144.86342 |  | 1.4328 |
| VASP | r2scan+rvv10 (spin) | 500 | Na4Fe4O8 | 13.707 | 22 | −144.85493 |  | 1.4497 |
| VASP | r2scan+rvv10 (spin) | 600 | Na8Fe8O16 | 12.030 | 10 | −293.22794 | −0.012 | 0.0161 |
| VASP | r2scan+rvv10 (spin) | 600 | Na8Fe8O16 | 12.065 | 10 | −293.19564 | −0.007 | 0.0140 |
| VASP | r2scan+rvv10 (spin) | 600 | Na8Fe8O16 | 12.030 | 20 | −293.22869 | −0.067 | 0.0160 |
| VASP | r2scan+rvv10 (spin) | 600 | Na8Fe8O16 | 12.065 | 20 | −293.19749 | −0.051 | 0.0137 |
| VASP | r2scan+rvv10 (spin) | 500 | Na4Fe4O8 | 14.992 | 22 | −141.82513 |  | 1.6916 |
| VASP | r2scan+rvv10 (spin) | 500 | Na4Fe4O8 | 14.992 | 22 | −141.78148 |  | 1.7262 |
| VASP | r2scan+rvv10 (spin) | 500 | Na4Fe4O8 | 14.992 | 22 | −141.82265 |  | 1.6980 |
| VASP | r2scan+rvv10 (spin) | 500 | Fe4O6 | 10.229 | 13 | −111.10627 |  | 0.0813 |
| VASP | r2scan+rvv10 (spin) | 600 | Fe4O6 | 10.246 | 13 | −111.38241 | 0.034 | 0.0098 |
| VASP | r2scan+rvv10 (spin) | 600 | Fe4O6 | 10.246 | 32 | −111.38109 | 0.055 | 0.0086 |
| VASP | r2scan+rvv10 | 500 | Fe4O6 | 10.246 | 16 | −105.29648 |  | 0.7255 |
| VASP | r2scan+rvv10 (spin) | 500 | Fe4O6 | 10.246 | 16 | −111.11300 |  | 0.0346 |
| VASP | r2scan+rvv10 (spin) | 500 | Fe4O6 | 10.246 | 16 | −112.62834 |  | 0.1561 |
| VASP | r2scan+rvv10 (spin) | 500 | Fe4O6 | 10.246 | 16 | −112.04522 |  | 0.2170 |
| VASP | r2scan+rvv10 (spin) | 500 | Fe4O6 | 10.246 | 16 | −111.85768 |  | 0.4342 |
| VASP | r2scan+rvv10 (spin) | 500 | Fe8O12 | 10.246 | 20 | −223.94568 |  | 0.2150 |
| VASP | r2scan+rvv10 (spin) | 500 | Fe8O12 | 10.246 | 20 | −224.32247 |  | 0.3780 |
| VASP | r2scan+rvv10 (spin) | 600 | Fe4O6 | 9.866 | 6 | −113.00784 | 0.116 | 0.0030 |
| VASP | r2scan+rvv10 (spin) | 500 | Na8Fe4O10 | 12.146 | 9 | −181.88281 |  | 0.1493 |
| VASP | r2scan+rvv10 (spin) | 600 | Na8Fe4O10 | 12.084 | 9 | −182.16098 | −0.036 | 0.0042 |
| VASP | r2scan+rvv10 (spin) | 600 | Na8Fe4O10 | 12.084 | 27 | −182.16184 | −0.023 | 0.0029 |
| VASP | r2scan+rvv10 | 500 | Na8Fe4O10 | 12.084 | 11 | −173.40343 |  | 1.6325 |
| VASP | r2scan+rvv10 (spin) | 500 | Na8Fe4O10 | 12.084 | 11 | −181.89810 |  | 0.0332 |
| VASP | r2scan+rvv10 (spin) | 500 | Na8Fe4O10 | 12.084 | 11 | −182.32347 |  | 0.2404 |
| VASP | r2scan+rvv10 (spin) | 500 | Na8Fe4O10 | 12.084 | 11 | −181.90647 |  | 0.0260 |
| VASP | r2scan+rvv10 (spin) | 500 | Na8Fe4O10 | 12.084 | 11 | −182.32308 |  | 0.2423 |
| VASP | r2scan+rvv10 (spin) | 600 | Na8Fe4O10 | 12.005 | 6 | −182.61702 | 0.017 | 0.0056 |
| VASP | r2scan+rvv10 (spin) | 500 | Na4Fe4O8 | 10.970 | 10 | −148.09605 |  | 0.1446 |
| VASP | r2scan+rvv10 (spin) | 600 | Na4Fe4O8 | 10.385 | 10 | −148.54476 | 0.167 | 0.0083 |
| VASP | r2scan+rvv10 (spin) | 600 | Na4Fe4O8 | 10.385 | 50 | −148.54483 | 0.156 | 0.0092 |
| VASP | r2scan+rvv10 (spin) | 500 | Na4Fe4O8 | 12.030 | 12 | −146.06347 |  | 0.1376 |
| VASP | r2scan+rvv10 (spin) | 600 | Na4Fe4O8 | 12.022 | 12 | −146.37295 | 0.012 | 0.0169 |
| VASP | r2scan+rvv10 (spin) | 600 | Na4Fe4O8 | 12.022 | 30 | −146.37290 | 0.008 | 0.0168 |
| VASP | r2scan+rvv10 (spin) | 600 | Na8Fe8O16 | 12.030 | 20 | −293.22869 | −0.026 | 0.0164 |
| VASP | r2scan+rvv10 (spin) | 500 | Na1Fe1O2 | 10.486 | 16 | −37.17784 |  | 0.0190 |
| VASP | r2scan+rvv10 (spin) | 600 | Na1Fe1O2 | 10.424 | 16 | −37.24034 | −0.011 | 0.0022 |
| VASP | r2scan+rvv10 (spin) | 600 | Na1Fe1O2 | 10.424 | 60 | −37.24184 | −0.015 | 0.0040 |
| VASP | r2scan+rvv10 | 500 | Na1Fe1O2 | 10.424 | 35 | −35.63046 |  | 1.7943 |
| VASP | r2scan+rvv10 (spin) | 500 | Na1Fe1O2 | 10.424 | 35 | −37.17967 |  | 0.0260 |
| VASP | r2scan+rvv10 (spin) | 500 | Na2Fe2O4 | 10.424 | 46 | −74.36905 |  | 0.2150 |
| VASP | r2scan+rvv10 (spin) | 500 | Na2Fe2O4 | 10.424 | 20 | −74.36386 |  | 0.0315 |
| VASP | r2scan+rvv10 (spin) | 500 | Na2Fe2O4 | 10.424 | 42 | −74.37001 |  | 0.2142 |
| VASP | r2scan+rvv10 (spin) | 500 | Na4Fe4O8 | 10.424 | 21 | −148.73579 |  | 0.2162 |
| VASP | r2scan+rvv10 (spin) | 600 | Na2Fe2O4 | 10.385 | 13 | −74.50937 | −0.012 | 0.0064 |
| VASP | r2scan+rvv10 | 600 | Na1Fe1O2 | 9.261 | 16 | −36.16783 | −0.026 | 0.0027 |
| VASP | r2scan+rvv10 | 600 | Na1Fe1O2 | 9.269 | 35 | −36.17671 | −0.113 | 0.0229 |
| VASP | r2scan+rvv10 (spin) | 500 | Na1Fe1O2 | 10.492 | 34 | −37.17466 |  | 0.0333 |
| VASP | r2scan+rvv10 (spin) | 600 | Na1Fe1O2 | 10.426 | 34 | −37.24015 | −0.032 | 0.0069 |
| VASP | r2scan+rvv10 (spin) | 600 | Na1Fe1O2 | 10.426 | 146 | −37.24185 | −0.033 | 0.0076 |
| VASP | r2scan+rvv10 | 500 | Na1Fe1O2 | 10.426 | 69 | −35.63055 |  | 1.7970 |
| VASP | r2scan+rvv10 (spin) | 500 | Na1Fe1O2 | 10.426 | 69 | −37.17966 |  | 0.0265 |
| VASP | r2scan+rvv10 (spin) | 500 | Na2Fe2O4 | 10.426 | 62 | −74.36433 |  | 0.2181 |
| VASP | r2scan+rvv10 (spin) | 500 | Na1Fe1O2 | 10.426 | 73 | −37.17926 |  | 0.0279 |
| VASP | r2scan+rvv10 (spin) | 500 | Na2Fe2O4 | 10.426 | 40 | −74.36193 |  | 0.0295 |
| VASP | r2scan+rvv10 (spin) | 500 | Na2Fe2O4 | 10.426 | 62 | −74.36969 |  | 0.2129 |
| VASP | r2scan+rvv10 (spin) | 500 | Na1Fe1O2 | 10.426 | 69 | −37.17981 |  | 0.0280 |
| VASP | r2scan+rvv10 (spin) | 500 | Na4Fe4O8 | 10.426 | 32 | −148.73057 |  | 0.2107 |
| VASP | r2scan+rvv10 (spin) | 600 | Na2Fe2O4 | 10.386 | 26 | −74.51005 | −0.016 | 0.0092 |
| VASP | r2scan+rvv10 | 600 | Na1Fe1O2 | 9.260 | 34 | −36.16784 | −0.021 | 0.0159 |
| VASP | r2scan+rvv10 | 600 | Na1Fe1O2 | 9.267 | 59 | −36.17729 | −0.085 | 0.0207 |
